# A search for the voltage window for S4: NaZn2AsSe

Its self-consistent runs, the preliminary ones and those for corrections included. Energies and band edges depend on the cutoff and k-points, and different programs and functionals share no zero
| Program | Functional | Cutoff (eV) | Cell | Å³/atom | k-points | Energy (eV) | Pressure (GPa) | Largest force (eV/Å) |
| --- | --- | --- | --- | --- | --- | --- | --- | --- |
| VASP | r2scan+rvv10 (spin) | 500 | Zn1Se1 | 22.706 | 10 | −24.29481 |  | 0.0000 |
| VASP | r2scan+rvv10 | 600 | Zn1Se1 | 22.578 | 8 | −24.25036 | −0.082 | 0.0000 |
| VASP | r2scan+rvv10 | 600 | Zn1Se1 | 22.578 | 22 | −24.31067 | −0.238 | 0.0000 |
| VASP | r2scan+rvv10 (spin) | 500 | Na1Zn4As3 | 20.138 | 8 | −82.87918 |  | 0.1305 |
| VASP | r2scan+rvv10 | 600 | Na1Zn4As3 | 19.825 | 8 | −82.88875 | −0.038 | 0.0118 |
| VASP | r2scan+rvv10 | 600 | Na1Zn4As3 | 19.825 | 28 | −82.90864 | 0.006 | 0.0146 |
| VASP | r2scan+rvv10 | 600 | Na1Zn4As3 | 19.825 | 20 | −82.89193 | 0.011 | 0.0151 |
| VASP | r2scan+rvv10 (spin) | 500 | Na16Zn12Se20 | 22.815 | 4 | −488.94124 |  | 0.1172 |
| VASP | r2scan+rvv10 | 600 | Na16Zn12Se20 | 22.121 | 3 | −488.89420 | 0.017 | 0.0165 |
| VASP | r2scan+rvv10 | 600 | Na16Zn12Se20 | 22.121 | 11 | −489.11726 | 0.032 | 0.0215 |
| VASP | r2scan+rvv10 (spin) | 500 | Na2Zn26 | 15.640 | 3 | −229.25415 |  | 0.0211 |
| VASP | r2scan+rvv10 | 600 | Na2Zn26 | 15.459 | 3 | −229.24397 | −0.024 | 0.0006 |
| VASP | r2scan+rvv10 (spin) | 500 | Na2Zn26 | 15.459 | 8 | −229.67847 |  | 0.0522 |
| VASP | r2scan+rvv10 | 500 | Na2Zn26 | 15.459 | 8 | −229.67848 |  | 0.0511 |
| VASP | r2scan+rvv10 | 600 | Na2Zn26 | 15.459 | 10 | −229.72611 | 0.147 | 0.0544 |
| VASP | r2scan+rvv10 (spin) | 500 | Na12Zn2Se8 | 24.372 | 4 | −196.17666 |  | 0.0349 |
| VASP | r2scan+rvv10 | 600 | Na12Zn2Se8 | 23.707 | 4 | −196.21555 | 0.022 | 0.0050 |
| VASP | r2scan+rvv10 | 600 | Na12Zn2Se8 | 23.707 | 12 | −196.24381 | 0.072 | 0.0061 |
| VASP | r2scan+rvv10 (spin) | 500 | Na2Zn2As2 | 20.023 | 12 | −55.33069 |  | 0.0249 |
| VASP | r2scan+rvv10 | 600 | Na2Zn2As2 | 19.779 | 12 | −55.33343 | −0.006 | 0.0091 |
| VASP | r2scan+rvv10 | 600 | Na2Zn2As2 | 19.779 | 39 | −55.38113 | 0.061 | 0.0137 |
| VASP | r2scan+rvv10 | 600 | Na2Zn2As2 | 19.779 | 24 | −55.38349 | 0.058 | 0.0148 |
| VASP | r2scan+rvv10 (spin) | 500 | Na8Zn8Se12 | 23.282 | 6 | −292.89008 |  | 0.0422 |
| VASP | r2scan+rvv10 | 600 | Na8Zn8Se12 | 22.770 | 4 | −292.90441 | 0.014 | 0.0122 |
| VASP | r2scan+rvv10 | 600 | Na8Zn8Se12 | 22.770 | 14 | −292.93513 | 0.047 | 0.0120 |
| VASP | r2scan+rvv10 (spin) | 500 | Zn8As16 | 23.190 | 6 | −301.55216 |  | 0.1825 |
| VASP | r2scan+rvv10 | 600 | Zn8As16 | 22.945 | 6 | −301.59423 | −0.024 | 0.0111 |
| VASP | r2scan+rvv10 | 600 | Zn8As16 | 22.945 | 22 | −301.66645 | 0.032 | 0.0265 |
| VASP | r2scan+rvv10 | 600 | Zn8As16 | 22.945 | 17 | −301.66320 | 0.004 | 0.0263 |
| VASP | r2scan+rvv10 (spin) | 500 | Zn48As32 | 20.322 | 3 | −881.33145 |  | 0.0959 |
| VASP | r2scan+rvv10 | 600 | Zn48As32 | 19.921 | 3 | −881.49236 | −0.033 | 0.0053 |
| VASP | r2scan+rvv10 | 600 | Zn48As32 | 19.921 | 9 | −881.47389 | 0.191 | 0.0049 |
| VASP | r2scan+rvv10 | 600 | Zn48As32 | 19.921 | 5 | −881.37542 | 0.059 | 0.0059 |
